# A search for the whole electrode reaction for S1: Fe5Pd4O2F14

Its self-consistent runs, the preliminary ones and those for corrections included. Energies and band edges depend on the cutoff and k-points, and different programs and functionals share no zero. Identical rows are listed once. VASP's pressures are less well converged than its energies
| Program | Functional | Cutoff (eV) | Cell | Å³/atom | k-points | Energy (eV) | Pressure (GPa) | Largest force (eV/Å) |
| --- | --- | --- | --- | --- | --- | --- | --- | --- |
| VASP | r2scan+rvv10 (spin) | 500 | Fe2F6 | 12.283 | 13 | −67.98417 |  | 0.0476 |
| VASP | r2scan+rvv10 (spin) | 600 | Fe2F6 | 11.911 | 10 | −68.11829 | 0.034 | 0.0013 |
| VASP | r2scan+rvv10 | 500 | Fe2F6 | 11.911 | 13 | −63.11593 |  | 0.6662 |
| VASP | r2scan+rvv10 (spin) | 500 | Fe2F6 | 11.911 | 13 | −67.98976 |  | 0.0117 |
| VASP | r2scan+rvv10 (spin) | 500 | Fe2F6 | 11.911 | 13 | −68.33191 |  | 0.1172 |
| VASP | r2scan+rvv10 (spin) | 500 | Fe4F12 | 11.911 | 16 | −136.20739 |  | 0.1313 |
| VASP | r2scan+rvv10 (spin) | 500 | Fe4F12 | 11.911 | 8 | −136.34126 |  | 0.2055 |
| VASP | r2scan+rvv10 (spin) | 500 | Fe4F12 | 11.911 | 16 | −136.43493 |  | 0.1379 |
| VASP | r2scan+rvv10 (spin) | 600 | Fe2F6 | 11.903 | 10 | −68.47460 | 0.034 | 0.0002 |
| VASP | r2scan+rvv10 (spin) | 500 | Pd2O2 | 12.539 | 18 | −56.13627 |  | 0.0000 |
| VASP | r2scan+rvv10 | 600 | Pd2O2 | 12.369 | 24 | −56.15381 | 0.167 | 0.0000 |
| VASP | r2scan+rvv10 (spin) | 500 | Pd2O2 | 12.369 | 40 | −56.13822 |  | 0.0000 |
| VASP | r2scan+rvv10 | 500 | Pd2O2 | 12.369 | 40 | −56.13822 |  | 0.0000 |
| VASP | r2scan+rvv10 (spin) | 500 | Pd4O4 | 12.369 | 20 | −112.27782 |  | 0.0000 |
| VASP | r2scan+rvv10 | 600 | Pd2O2 | 12.369 | 216 | −56.14972 | 0.126 | 0.0000 |
| VASP | r2scan+rvv10 (spin) | 500 | Fe2O2F2 | 11.070 | 20 | −59.67474 |  | 0.0543 |
| VASP | r2scan+rvv10 (spin) | 600 | Fe2O2F2 | 11.113 | 20 | −59.81402 | −0.053 | 0.0079 |
| VASP | r2scan+rvv10 (spin) | 600 | Fe2O2F2 | 11.113 | 84 | −59.81420 | −0.039 | 0.0099 |
| VASP | r2scan+rvv10 | 500 | Fe2O2F2 | 11.113 | 35 | −56.59176 |  | 0.9421 |
| VASP | r2scan+rvv10 (spin) | 500 | Fe2O2F2 | 11.113 | 35 | −59.67862 |  | 0.0067 |
| VASP | r2scan+rvv10 (spin) | 500 | Fe2O2F2 | 11.113 | 35 | −60.29826 |  | 0.7061 |
| VASP | r2scan+rvv10 (spin) | 500 | Fe4O4F4 | 11.113 | 26 | −120.42319 |  | 0.6860 |
| VASP | r2scan+rvv10 (spin) | 500 | Fe4O4F4 | 11.113 | 22 | −120.48894 |  | 0.7746 |
| VASP | r2scan+rvv10 (spin) | 500 | Fe4O4F4 | 11.113 | 26 | −120.40115 |  | 0.7090 |
| VASP | r2scan+rvv10 (spin) | 500 | Fe4O4F4 | 11.113 | 22 | −119.51899 |  | 0.0749 |
| VASP | r2scan+rvv10 (spin) | 500 | Fe4O4F4 | 11.113 | 26 | −120.40411 |  | 0.7152 |
| VASP | r2scan+rvv10 (spin) | 500 | Fe4O4F4 | 11.113 | 24 | −120.39147 |  | 0.7727 |
| VASP | r2scan+rvv10 (spin) | 600 | Fe2O2F2 | 10.780 | 16 | −60.51371 | 0.125 | 0.0060 |
| VASP | r2scan+rvv10 (spin) | 600 | Fe4O4F4 | 10.821 | 10 | −120.92283 | 0.046 | 0.0096 |
| VASP | r2scan+rvv10 (spin) | 500 | Li1F1 | 8.176 | 20 | −13.27824 |  | 0.0000 |
| VASP | r2scan+rvv10 | 600 | Li1F1 | 7.865 | 16 | −13.28396 | 0.098 | 0.0000 |
| VASP | r2scan+rvv10 | 600 | Li1F1 | 7.865 | 56 | −13.28395 | −0.220 | 0.0000 |
| VASP | r2scan+rvv10 (spin) | 500 | Fe1Pd2 | 14.153 | 18 | −57.76552 |  | 0.1754 |
| VASP | r2scan+rvv10 (spin) | 600 | Fe1Pd2 | 13.935 | 30 | −57.82736 | 0.030 | 0.0018 |
| VASP | r2scan+rvv10 | 500 | Fe1Pd2 | 13.935 | 60 | −55.84055 |  | 0.6683 |
| VASP | r2scan+rvv10 (spin) | 500 | Fe1Pd2 | 13.935 | 60 | −57.76371 |  | 0.0499 |
| VASP | r2scan+rvv10 (spin) | 500 | Fe2Pd4 | 13.935 | 62 | −115.14557 |  | 0.4799 |
| VASP | r2scan+rvv10 (spin) | 500 | Fe1Pd2 | 13.935 | 65 | −57.75100 |  | 0.0826 |
| VASP | r2scan+rvv10 (spin) | 500 | Fe2Pd4 | 13.935 | 40 | −115.48534 |  | 0.0371 |
| VASP | r2scan+rvv10 (spin) | 500 | Fe2Pd4 | 13.935 | 86 | −115.13429 |  | 0.1726 |
| VASP | r2scan+rvv10 (spin) | 600 | Fe1Pd2 | 13.935 | 244 | −57.85365 | 0.601 | 0.0553 |
| VASP | r2scan+rvv10 (spin) | 500 | Pd2Fe6 | 12.673 | 12 | −133.74208 |  | 0.1130 |
| VASP | r2scan+rvv10 (spin) | 600 | Pd2Fe6 | 12.539 | 16 | −134.08230 | −0.009 | 0.0150 |
| VASP | r2scan+rvv10 | 500 | Pd2Fe6 | 12.539 | 40 | −125.31749 |  | 1.5110 |
| VASP | r2scan+rvv10 (spin) | 500 | Pd2Fe6 | 12.539 | 40 | −133.70441 |  | 0.0154 |
| VASP | r2scan+rvv10 (spin) | 500 | Pd2Fe6 | 12.539 | 40 | −133.70442 |  | 0.0160 |
| VASP | r2scan+rvv10 (spin) | 500 | Pd2Fe6 | 12.539 | 40 | −131.70638 |  | 0.8293 |
| VASP | r2scan+rvv10 (spin) | 500 | Pd2Fe6 | 12.539 | 40 | −132.44862 |  | 0.6324 |
| VASP | r2scan+rvv10 (spin) | 500 | Pd2Fe6 | 12.539 | 40 | −129.77570 |  | 0.5608 |
| VASP | r2scan+rvv10 (spin) | 500 | Pd2Fe6 | 12.539 | 40 | −130.84807 |  | 0.6799 |
| VASP | r2scan+rvv10 (spin) | 500 | Pd2Fe6 | 12.539 | 40 | −132.19646 |  | 0.3743 |
| VASP | r2scan+rvv10 (spin) | 500 | Pd4Fe12 | 12.539 | 33 | −263.41466 |  | 0.2774 |
| VASP | r2scan+rvv10 (spin) | 500 | Pd2Fe6 | 12.539 | 40 | −133.09640 |  | 0.2544 |
| VASP | r2scan+rvv10 (spin) | 500 | Pd4Fe12 | 12.539 | 25 | −267.44990 |  | 0.0542 |
| VASP | r2scan+rvv10 (spin) | 500 | Pd4Fe12 | 12.539 | 38 | −263.38562 |  | 0.2837 |
| VASP | r2scan+rvv10 (spin) | 500 | Li2Fe2O4 | 8.830 | 12 | −76.69806 |  | 0.0009 |
| VASP | r2scan+rvv10 (spin) | 600 | Li2Fe2O4 | 8.819 | 21 | −76.85562 | 0.106 | 0.0137 |
| VASP | r2scan+rvv10 | 500 | Li2Fe2O4 | 8.819 | 27 | −73.48146 |  | 1.0922 |
| VASP | r2scan+rvv10 (spin) | 500 | Li2Fe2O4 | 8.819 | 27 | −76.70949 |  | 0.0041 |
| VASP | r2scan+rvv10 (spin) | 500 | Li2Fe2O4 | 8.819 | 27 | −76.68522 |  | 0.1095 |
| VASP | r2scan+rvv10 (spin) | 500 | Li4Fe4O8 | 8.819 | 41 | −153.91905 |  | 0.1340 |
| VASP | r2scan+rvv10 (spin) | 500 | Li2Fe2O4 | 8.819 | 34 | −76.70911 |  | 0.0061 |
| VASP | r2scan+rvv10 (spin) | 500 | Li4Fe4O8 | 8.819 | 46 | −154.33971 |  | 0.1416 |
| VASP | r2scan+rvv10 (spin) | 500 | Li4Fe4O8 | 8.819 | 41 | −153.85634 |  | 0.1305 |
| VASP | r2scan+rvv10 (spin) | 600 | Li4Fe4O8 | 8.752 | 10 | −154.64572 | 0.072 | 0.0026 |
| VASP | r2scan+rvv10 (spin) | 500 | Fe3Pd5 | 14.064 | 12 | −151.95073 |  | 0.1678 |
| VASP | r2scan+rvv10 (spin) | 600 | Fe3Pd5 | 13.891 | 15 | −152.36104 | −0.045 | 0.0125 |
| VASP | r2scan+rvv10 | 500 | Fe3Pd5 | 13.891 | 40 | −146.30926 |  | 0.6283 |
| VASP | r2scan+rvv10 (spin) | 500 | Fe3Pd5 | 13.891 | 40 | −151.96950 |  | 0.0707 |
| VASP | r2scan+rvv10 (spin) | 500 | Fe3Pd5 | 13.891 | 40 | −151.96949 |  | 0.0718 |
| VASP | r2scan+rvv10 (spin) | 500 | Fe3Pd5 | 13.891 | 40 | −151.90455 |  | 0.0716 |
| VASP | r2scan+rvv10 (spin) | 500 | Fe6Pd10 | 13.891 | 38 | −302.50790 |  | 0.4784 |
| VASP | r2scan+rvv10 (spin) | 500 | Fe3Pd5 | 13.891 | 40 | −151.86762 |  | 0.0861 |
| VASP | r2scan+rvv10 (spin) | 500 | Fe6Pd10 | 13.891 | 38 | −303.02567 |  | 0.1642 |
| VASP | r2scan+rvv10 (spin) | 500 | Fe6Pd10 | 13.891 | 46 | −302.68513 |  | 0.1789 |
| VASP | r2scan+rvv10 (spin) | 600 | Fe3Pd5 | 13.891 | 57 | −152.22655 | −0.315 | 0.0571 |
| VASP | r2scan+rvv10 (spin) | 500 | Li4Fe2O4F2 | 8.711 | 16 | −103.34540 |  | 0.0766 |
| VASP | r2scan+rvv10 (spin) | 600 | Li4Fe2O4F2 | 8.697 | 16 | −103.48783 | 0.020 | 0.0229 |
| VASP | r2scan+rvv10 (spin) | 600 | Li4Fe2O4F2 | 8.697 | 38 | −103.48854 | −0.222 | 0.0252 |
| VASP | r2scan+rvv10 | 500 | Li4Fe2O4F2 | 8.697 | 20 | −100.65878 |  | 1.7322 |
| VASP | r2scan+rvv10 (spin) | 500 | Li4Fe2O4F2 | 8.697 | 20 | −103.35153 |  | 0.0262 |
| VASP | r2scan+rvv10 (spin) | 500 | Li4Fe2O4F2 | 8.697 | 20 | −103.35648 |  | 0.0388 |
| VASP | r2scan+rvv10 (spin) | 500 | Li8Fe4O8F4 | 8.697 | 25 | −206.69898 |  | 0.2402 |
| VASP | r2scan+rvv10 (spin) | 500 | Li4Fe2O4F2 | 8.697 | 19 | −103.35332 |  | 0.0260 |
| VASP | r2scan+rvv10 (spin) | 600 | Li8Fe4O8F4 | 8.687 | 10 | −207.00078 | −0.013 | 0.0345 |
| VASP | r2scan+rvv10 | 600 | Li4Fe2O4F2 | 7.888 | 16 | −101.66345 | −0.018 | 0.0249 |
| VASP | r2scan+rvv10 | 600 | Li4Fe2O4F2 | 7.878 | 20 | −101.66438 | 0.022 | 0.0041 |
| VASP | r2scan+rvv10 (spin) | 500 | Fe1 | 11.713 | 29 | −15.17447 |  | 0.0000 |
| VASP | r2scan+rvv10 (spin) | 600 | Fe1 | 11.672 | 72 | −15.23763 | 0.035 | 0.0000 |
| VASP | r2scan+rvv10 | 500 | Fe1 | 11.672 | 120 | −13.95783 |  | 0.0000 |
| VASP | r2scan+rvv10 (spin) | 500 | Fe1 | 11.672 | 120 | −15.17976 |  | 0.0000 |
| VASP | r2scan+rvv10 (spin) | 500 | Fe2 | 11.672 | 85 | −28.87365 |  | 0.0000 |
| VASP | r2scan+rvv10 (spin) | 500 | Fe1 | 11.672 | 145 | −15.17790 |  | 0.0000 |
| VASP | r2scan+rvv10 (spin) | 500 | Fe2 | 11.672 | 333 | −29.64446 |  | 0.0000 |
| VASP | r2scan+rvv10 (spin) | 500 | Fe4 | 11.672 | 45 | −59.38083 |  | 0.0000 |
| VASP | r2scan+rvv10 (spin) | 500 | Fe4 | 11.672 | 115 | −59.67443 |  | 0.4781 |
| VASP | r2scan+rvv10 (spin) | 500 | Fe4 | 11.672 | 187 | −60.10320 |  | 0.4572 |
| VASP | r2scan+rvv10 (spin) | 600 | Fe1 | 11.672 | 286 | −15.24284 | −1.454 | 0.0000 |
